# Phonons of S1 in DFT: CsZnCuF4

Calculated with VASP (r²SCAN+rVV10) and phonopy.

## The displacements

| Run | Atom | Displacement (Å) | Energy above the undisplaced cell (meV) | Restoring force over displacement (eV/Å²) | Electronic steps |
| --- | --- | --- | --- | --- | --- |
| 1 | F 1 | 0.0130 −0.0152 0.0002 | 1.47 | 7.575 | 16 |
| 2 | F 1 | 0.0130 0.0152 −0.0002 | 1.51 | 7.845 | 13 |
| 3 | F 1 | 0.0000 −0.0010 0.0200 | 1.11 | 5.606 | 15 |
| 4 | F 3 | 0.0130 −0.0152 0.0002 | 1.40 | 7.749 | 13 |
| 5 | F 3 | 0.0130 0.0152 −0.0002 | 1.66 | 8.787 | 14 |
| 6 | F 3 | 0.0000 −0.0010 0.0200 | 1.58 | 7.057 | 14 |
| 7 | F 5 | 0.0130 −0.0152 0.0002 | 2.01 | 8.893 | 13 |
| 8 | F 5 | 0.0130 0.0152 −0.0002 | 1.65 | 8.897 | 15 |
| 9 | F 5 | 0.0000 −0.0010 0.0200 | 1.24 | 5.439 | 14 |
| 10 | F 9 | 0.0130 −0.0152 0.0002 | 1.08 | 5.075 | 14 |
| 11 | F 9 | 0.0130 0.0152 −0.0002 | 1.54 | 7.025 | 15 |
| 12 | F 9 | 0.0000 −0.0010 0.0200 | 1.72 | 8.652 | 14 |
| 13 | F 11 | 0.0130 −0.0152 0.0002 | 1.45 | 6.990 | 15 |
| 14 | F 11 | 0.0130 0.0152 −0.0002 | 1.13 | 5.109 | 14 |
| 15 | F 11 | 0.0000 −0.0010 0.0200 | 1.88 | 8.846 | 14 |
| 16 | F 17 | 0.0130 −0.0152 0.0002 | 1.40 | 6.275 | 14 |
| 17 | F 17 | 0.0130 0.0152 −0.0002 | 1.19 | 6.693 | 15 |
| 18 | F 17 | 0.0000 −0.0010 0.0200 | 0.88 | 4.570 | 15 |
| 19 | F 21 | 0.0130 −0.0152 0.0002 | 1.85 | 9.297 | 14 |
| 20 | F 21 | 0.0130 0.0152 −0.0002 | 1.44 | 7.535 | 14 |
| 21 | F 21 | 0.0000 −0.0010 0.0200 | 1.86 | 6.910 | 14 |
| 22 | F 27 | 0.0130 −0.0152 0.0002 | 1.17 | 5.038 | 14 |
| 23 | F 27 | 0.0130 0.0152 −0.0002 | 0.95 | 5.520 | 15 |
| 24 | F 27 | 0.0000 −0.0010 0.0200 | 0.72 | 4.223 | 14 |
| 25 | Cu 33 | 0.0130 −0.0152 0.0002 | 2.26 | 11.173 | 14 |
| 26 | Cu 33 | 0.0130 0.0152 −0.0002 | 3.06 | 15.180 | 13 |
| 27 | Cu 33 | 0.0000 −0.0010 0.0200 | 1.96 | 9.759 | 14 |
| 28 | Cu 35 | 0.0130 −0.0152 0.0002 | 3.14 | 15.575 | 15 |
| 29 | Cu 35 | 0.0130 0.0152 −0.0002 | 2.23 | 11.063 | 14 |
| 30 | Cu 35 | 0.0000 −0.0010 0.0200 | 1.92 | 9.537 | 14 |
| 31 | Cu 37 | 0.0130 −0.0152 0.0002 | 2.49 | 13.042 | 15 |
| 32 | Cu 37 | 0.0130 0.0152 −0.0002 | 2.71 | 12.987 | 14 |
| 33 | Cu 37 | 0.0000 −0.0010 0.0200 | 1.53 | 7.922 | 15 |
| 34 | Zn 41 | 0.0130 −0.0152 0.0002 | 2.51 | 12.361 | 14 |
| 35 | Zn 41 | 0.0130 0.0152 −0.0002 | 2.23 | 10.794 | 15 |
| 36 | Zn 41 | 0.0000 −0.0010 0.0200 | 2.19 | 11.234 | 14 |
| 37 | Zn 43 | 0.0130 −0.0152 0.0002 | 2.22 | 10.732 | 15 |
| 38 | Zn 43 | 0.0130 0.0152 −0.0002 | 2.52 | 12.380 | 14 |
| 39 | Zn 43 | 0.0000 −0.0010 0.0200 | 2.19 | 11.238 | 14 |
| 40 | Zn 45 | 0.0130 −0.0152 0.0002 | 2.14 | 11.199 | 15 |
| 41 | Zn 45 | 0.0130 0.0152 −0.0002 | 1.98 | 10.582 | 16 |
| 42 | Zn 45 | 0.0000 −0.0010 0.0200 | 2.09 | 11.982 | 14 |
| 43 | Cs 49 | 0.0130 −0.0152 0.0002 | 0.72 | 3.076 | 14 |
| 44 | Cs 49 | 0.0130 0.0152 −0.0002 | 0.66 | 3.121 | 14 |
| 45 | Cs 49 | 0.0000 −0.0010 0.0200 | 0.81 | 4.526 | 14 |
| 46 | Cs 53 | 0.0130 −0.0152 0.0002 | 0.78 | 3.892 | 15 |
| 47 | Cs 53 | 0.0130 0.0152 −0.0002 | 0.68 | 4.007 | 14 |
| 48 | Cs 53 | 0.0000 −0.0010 0.0200 | 0.07 | 0.805 | 15 |
| 49 | F 1 | −0.0130 0.0152 −0.0002 | 1.60 | 7.853 | 14 |
| 50 | F 1 | −0.0130 −0.0152 0.0002 | 1.59 | 7.692 | 14 |
| 51 | F 1 | −0.0000 0.0010 −0.0200 | 1.14 | 5.575 | 16 |
| 52 | F 3 | −0.0130 0.0152 −0.0002 | 1.69 | 7.622 | 14 |
| 53 | F 3 | −0.0130 −0.0152 0.0002 | 1.90 | 9.030 | 15 |
| 54 | F 3 | −0.0000 0.0010 −0.0200 | 1.32 | 7.179 | 15 |
| 55 | F 5 | −0.0130 0.0152 −0.0002 | 1.52 | 8.788 | 14 |
| 56 | F 5 | −0.0130 −0.0152 0.0002 | 1.92 | 8.982 | 14 |
| 57 | F 5 | −0.0000 0.0010 −0.0200 | 1.00 | 5.363 | 13 |
| 58 | F 9 | −0.0130 0.0152 −0.0002 | 0.93 | 4.955 | 13 |
| 59 | F 9 | −0.0130 −0.0152 0.0002 | 1.31 | 7.195 | 14 |
| 60 | F 9 | −0.0000 0.0010 −0.0200 | 1.79 | 8.786 | 15 |
| 61 | F 11 | −0.0130 0.0152 −0.0002 | 1.37 | 7.136 | 14 |
| 62 | F 11 | −0.0130 −0.0152 0.0002 | 0.89 | 4.985 | 14 |
| 63 | F 11 | −0.0000 0.0010 −0.0200 | 1.65 | 8.740 | 15 |
| 64 | F 17 | −0.0130 0.0152 −0.0002 | 1.18 | 6.665 | 15 |
| 65 | F 17 | −0.0130 −0.0152 0.0002 | 1.41 | 6.323 | 14 |
| 66 | F 17 | −0.0000 0.0010 −0.0200 | 0.97 | 4.663 | 14 |
| 67 | F 21 | −0.0130 0.0152 −0.0002 | 1.80 | 8.958 | 14 |
| 68 | F 21 | −0.0130 −0.0152 0.0002 | 1.59 | 7.661 | 14 |
| 69 | F 21 | −0.0000 0.0010 −0.0200 | 0.91 | 7.079 | 15 |
| 70 | F 27 | −0.0130 0.0152 −0.0002 | 0.92 | 5.492 | 14 |
| 71 | F 27 | −0.0130 −0.0152 0.0002 | 1.16 | 5.067 | 16 |
| 72 | F 27 | −0.0000 0.0010 −0.0200 | 1.00 | 4.197 | 14 |
| 73 | Cu 37 | −0.0130 0.0152 −0.0002 | 2.70 | 12.781 | 16 |
| 74 | Cu 37 | −0.0130 −0.0152 0.0002 | 2.56 | 13.187 | 15 |
| 75 | Cu 37 | −0.0000 0.0010 −0.0200 | 1.64 | 7.903 | 13 |
| 76 | Zn 45 | −0.0130 0.0152 −0.0002 | 2.17 | 10.459 | 15 |
| 77 | Zn 45 | −0.0130 −0.0152 0.0002 | 2.29 | 11.078 | 14 |
| 78 | Zn 45 | −0.0000 0.0010 −0.0200 | 2.46 | 11.202 | 14 |
| 79 | Cs 49 | −0.0130 0.0152 −0.0002 | 0.53 | 3.182 | 14 |
| 80 | Cs 49 | −0.0130 −0.0152 0.0002 | 0.57 | 3.025 | 15 |
| 81 | Cs 49 | −0.0000 0.0010 −0.0200 | 0.99 | 4.485 | 14 |
| 82 | Cs 53 | −0.0130 0.0152 −0.0002 | 0.80 | 3.999 | 14 |
| 83 | Cs 53 | −0.0130 −0.0152 0.0002 | 0.90 | 3.903 | 16 |
| 84 | Cs 53 | −0.0000 0.0010 −0.0200 | 0.27 | 0.872 | 14 |
| 85 | Cu 33 | −0.0130 0.0152 −0.0002 | 2.26 | 11.193 | 14 |
| 86 | Cu 33 | −0.0130 −0.0152 0.0002 | 3.06 | 15.175 | 15 |
| 87 | Cu 33 | −0.0000 0.0010 −0.0200 | 1.96 | 9.759 | 14 |
| 88 | Cu 35 | −0.0130 0.0152 −0.0002 | 3.14 | 15.573 | 14 |
| 89 | Cu 35 | −0.0130 −0.0152 0.0002 | 2.23 | 11.064 | 13 |
| 90 | Cu 35 | −0.0000 0.0010 −0.0200 | 1.92 | 9.536 | 15 |
| 91 | Zn 41 | −0.0130 0.0152 −0.0002 | 2.51 | 12.361 | 14 |
| 92 | Zn 41 | −0.0130 −0.0152 0.0002 | 2.23 | 10.794 | 14 |
| 93 | Zn 41 | −0.0000 0.0010 −0.0200 | 2.19 | 11.234 | 16 |
| 94 | Zn 43 | −0.0130 0.0152 −0.0002 | 2.22 | 10.733 | 14 |
| 95 | Zn 43 | −0.0130 −0.0152 0.0002 | 2.52 | 12.381 | 14 |
| 96 | Zn 43 | −0.0000 0.0010 −0.0200 | 2.19 | 11.238 | 14 |

## The run that the report quotes

```
DAV:   8    -0.583092160493E+03   -0.10942E-03   -0.46363E-03  8355   0.403E-01    0.225E-01
DAV:   9    -0.583091997430E+03    0.16306E-03   -0.95438E-04  7935   0.291E-01    0.104E-01
DAV:  10    -0.583091925852E+03    0.71579E-04   -0.40530E-04  8130   0.166E-01    0.630E-02
DAV:  11    -0.583091927259E+03   -0.14070E-05   -0.14506E-04  8175   0.126E-01    0.342E-02
DAV:  12    -0.583091939695E+03   -0.12436E-04   -0.65652E-05  7185   0.657E-02    0.145E-02
DAV:  13    -0.583091933481E+03    0.62135E-05   -0.28002E-05  7095   0.352E-02    0.917E-03
DAV:  14    -0.583091934141E+03   -0.65964E-06   -0.37217E-06  4470   0.392E-02
   1 F= -.58309193E+03 E0= -.58309193E+03  d E =-.250871E-23
```

```
  FREE ENERGIE OF THE ION-ELECTRON SYSTEM (eV)
  ---------------------------------------------------
  free  energy   TOTEN  =      -583.09193414 eV

  energy  without entropy=     -583.09193414  energy(sigma->0) =     -583.09193414
 POSITION                                       TOTAL-FORCE (eV/Angst)
 -----------------------------------------------------------------------------------
      4.63311      0.27202      3.61203         0.005373     -0.000980      0.004080
     10.82124      0.28737      3.61804         0.002610      0.003634      0.002483
      9.40875     -2.28477      4.18116         0.003677     -0.004076      0.002916
      3.22061     -2.30012      4.17514         0.008865     -0.000687      0.000660
      4.64651      3.61283      2.03642        -0.004296      0.006489     -0.006190
      4.65776     -3.63006      2.14113        -0.002556      0.010994     -0.004510
      7.73319     -4.10581      8.03325         0.005673     -0.002309      0.007276
      7.72195      3.13708      7.92854         0.004147     -0.006002      0.005579
      6.08358      6.04793      1.50155        -0.001000     -0.003496      0.001739
      6.09483     -1.19496      1.60627        -0.001734     -0.005441      0.006941
      2.99807      0.69919      8.46612         0.002335     -0.001715     -0.004616
      9.18621      0.71454      8.47214        -0.000187     -0.000695     -0.005159
      6.29612     -6.54091      8.56811        -0.000174      0.000952      0.002972
      6.28488      0.70198      8.46340         0.000603      0.002724     -0.002123
      9.38164     -1.19217      1.60354        -0.001688      0.000641      0.005842
      3.19350     -1.20752      1.59753         0.000916     -0.000290      0.006308
     10.83658     -1.47056      9.19855        -0.000898      0.002016     -0.002504
      4.64844     -1.48590      9.19254         0.000268      0.002678     -0.003091
      1.54313      0.97758      0.87112         0.000789     -0.001723      0.003559
      7.73127      0.99292      0.87713        -0.000304     -0.002484      0.004142
      6.03941      4.95748      4.09036         0.007056     -0.001496     -0.014068
      6.05066     -2.28541      4.19508        -0.013434      0.171479     -0.102336
      2.97096      1.79179      5.88851        -0.002753      0.006562     -0.005857
      9.15909      1.80714      5.89452        -0.007804      0.003349     -0.003712
      6.34029     -5.45046      5.97931        -0.028029      0.158846     -0.065314
      6.32905      1.79243      5.87459        -0.006614     -0.000085      0.013394
      7.74246     -1.65111      9.31556        -0.001360      0.004430      0.002840
      1.55433     -1.66645      9.30955        -0.000253      0.003298      0.002099
      4.63724      1.15813      0.75411         0.001373     -0.004472     -0.001530
     10.82538      1.17347      0.76012         0.000281     -0.003203     -0.000534
      7.74660     -0.76500      6.45764        -0.005036     -0.002733     -0.005184
      1.55846     -0.78035      6.45163        -0.002249     -0.007743     -0.003258
      3.09016      3.36728      4.97947         0.004255     -0.002186      0.002838
      3.10141     -3.87561      5.08419         0.004281     -0.002085      0.003018
      6.18245     -3.85276      5.08696         0.057444     -0.358376      0.177444
      6.18423      3.37496      4.98248        -0.000410      0.000518     -0.000320
      4.63792      1.98048      2.89318         0.001208     -0.005724      0.002983
      4.64916     -5.26242      2.99789        -0.000713     -0.009754      0.004451
      7.74179     -2.47346      7.17649        -0.003465      0.004463     -0.001805
      7.73055      4.76943      7.07178        -0.001465      0.008634     -0.003076
      3.09407      0.00767      0.00301        -0.001310      0.000898     -0.001178
      9.28220      0.02302      0.00902         0.001144      0.000023     -0.001224
      0.00000      0.00000      0.00000         0.000101      0.001109     -0.002069
      6.18814      0.01534      0.00601         0.000104      0.001112     -0.002072
      1.54885      1.18108      7.25478        -0.005953      0.008235     -0.006475
      7.73698      1.19642      7.26079         0.008549      0.000781      0.007466
     10.83086     -1.67406      2.81489        -0.006261      0.000412     -0.006315
      4.64272     -1.68940      2.80888        -0.020744      0.007997     -0.020324
     10.83483     -0.63491      6.41093        -0.002782      0.005303      0.003025
      4.64669     -0.65026      6.40492        -0.009431      0.008250      0.008154
      1.54488      0.14193      3.65873         0.001820      0.003677      0.001161
      7.73301      0.15727      3.66475         0.008424      0.000776     -0.003826
      7.74042     -3.47287      1.27592         0.006044      0.002680      0.004191
      7.72918      3.77002      1.17120         0.004205      0.004590      0.005745
      4.63929      2.97989      8.79375        -0.005286     -0.003952     -0.006524
      4.65053     -4.26300      8.89846        -0.003358     -0.005844     -0.008108
 -----------------------------------------------------------------------------------
    total drift:                                0.001018     -0.001606     -0.000644
```

## Frequencies at the wave vectors that the supercell holds, in THz

(0.500, 0.500, 0.000): 0.78 0.79 1.14 1.19 1.52 1.55 1.78 1.79 1.95 1.95 2.04 2.05 2.16 2.17 2.35 2.36 2.50 2.51 2.58 2.58 2.69 2.72 3.18 3.22 3.57 3.58 3.59 3.61 3.85 3.90 4.06 4.08 4.30 4.32 4.59 4.60 4.66 4.67 5.17 5.19 5.44 5.45 5.68 5.68 5.78 5.85 6.11 6.12 6.25 6.26 7.11 7.11 7.30 7.31 7.46 7.46 7.78 7.79 8.10 8.11 8.49 8.49 8.98 8.98 9.52 9.53 9.89 9.91 10.60 10.60 11.29 11.29 13.12 13.14 13.46 13.48 14.18 14.19 14.40 14.40 16.19 16.19 17.47 17.48
